# Phonons of InCl3 in DFT: In4TeCl16

Calculated with VASP (r²SCAN+rVV10) and phonopy.

## The displacements

| Run | Atom | Displacement (Å) | Energy above the undisplaced cell (meV) | Restoring force over displacement (eV/Å²) | Electronic steps |
| --- | --- | --- | --- | --- | --- |
| 1 | Cl 1 | −0.0164 0.0000 0.0114 | 1.61 | 6.694 | 40 |
| 2 | Cl 1 | 0.0136 −0.0100 0.0107 | 0.21 | 2.099 | 27 |
| 3 | Cl 1 | 0.0136 0.0100 0.0107 | 1.30 | 6.197 | 17 |
| 4 | Cl 21 | 0.0136 −0.0100 0.0107 | 1.44 | 6.555 | 13 |
| 5 | Cl 21 | −0.0164 0.0000 0.0114 | 0.08 | 1.464 | 18 |
| 6 | In 31 | 0.0136 −0.0100 0.0107 | 2.04 | 10.238 | 36 |
| 7 | In 31 | −0.0164 0.0000 0.0114 | 2.05 | 10.277 | 13 |
| 8 | Cl 1 | 0.0164 0.0000 −0.0114 | 1.12 | 7.027 | 40 |
| 9 | Cl 1 | −0.0136 0.0100 −0.0107 | 0.63 | 2.117 | 13 |
| 10 | Cl 1 | −0.0136 −0.0100 −0.0107 | 1.25 | 6.576 | 12 |
| 11 | Cl 21 | −0.0136 0.0100 −0.0107 | 1.27 | 6.993 | 11 |
| 12 | Cl 21 | 0.0164 0.0000 −0.0114 | 0.49 | 1.488 | 14 |
| 13 | In 31 | −0.0136 0.0100 −0.0107 | 2.07 | 10.296 | 13 |
| 14 | In 31 | 0.0164 0.0000 −0.0114 | 2.05 | 10.205 | 12 |

## The run that the report quotes

```
DAV:   7    -0.451990308203E+03   -0.13328E-03   -0.35009E-03   792   0.982E-01    0.263E-01
DAV:   8    -0.451990240550E+03    0.67653E-04   -0.15641E-03   832   0.528E-01    0.171E-01
DAV:   9    -0.451990261476E+03   -0.20927E-04   -0.54571E-04   768   0.316E-01    0.999E-02
DAV:  10    -0.451990286000E+03   -0.24524E-04   -0.17899E-04   824   0.151E-01    0.565E-02
DAV:  11    -0.451990272359E+03    0.13641E-04   -0.20874E-05   576   0.177E-01    0.140E-02
DAV:  12    -0.451990279427E+03   -0.70679E-05   -0.45059E-05   680   0.894E-02    0.192E-02
DAV:  13    -0.451990279487E+03   -0.60256E-07   -0.21346E-06   320   0.292E-02
   1 F= -.45199028E+03 E0= -.45199028E+03  d E =-.641970E-21
```

```
  FREE ENERGIE OF THE ION-ELECTRON SYSTEM (eV)
  ---------------------------------------------------
  free  energy   TOTEN  =      -451.99027949 eV

  energy  without entropy=     -451.99027949  energy(sigma->0) =     -451.99027949
 POSITION                                       TOTAL-FORCE (eV/Angst)
 -----------------------------------------------------------------------------------
      3.28216     -1.93861      4.38524         0.001576     -0.012571      0.001632
      1.19795     -1.93861     10.29653         0.012144     -0.013016     -0.006407
      7.60460     -1.93861     10.29331         0.009874     -0.012022     -0.004691
     -2.00538      3.60351     10.29814         0.012494     -0.012016     -0.004412
      4.40127      3.60351     10.29492         0.019853     -0.013081     -0.007417
      8.56604     -3.60351      7.42928        -0.014148      0.010847      0.005810
     -1.04393      1.93861      7.43411        -0.010370      0.013006      0.005876
      5.36271      1.93861      7.43089        -0.006113      0.013068      0.007967
      3.27850      1.93861     13.34217        -0.070204      0.025469      0.063739
      2.15939     -3.60351      7.43250        -0.010436      0.011160      0.004489
      8.56604      3.60351      7.42928        -0.020480     -0.012713      0.013245
     -1.04393     -1.93861      7.43411        -0.003324     -0.013198      0.003508
      5.36271     -1.93861      7.43089        -0.011402     -0.013770      0.004935
      3.27850     -1.93861     13.34217        -0.012296     -0.012549      0.006832
      2.15939      3.60351      7.43250        -0.009347     -0.012100      0.006471
      3.28216      1.93861      4.38524         0.010222      0.011778     -0.004412
      1.19795      1.93861     10.29653         0.011942      0.014700     -0.005883
      7.60460      1.93861     10.29331        -0.055466      0.001563      0.058585
     -2.00538     -3.60351     10.29814         0.016444      0.012021     -0.002949
      4.40127     -3.60351     10.29492         0.011710      0.011101     -0.006986
     -0.09899      0.00000      4.40813        -0.009113     -0.007087      0.005181
     -2.18320     -0.00000     10.31941        -0.009910     -0.000080      0.006503
      4.22345     -0.00000     10.31619        -0.008965      0.001168      0.004728
     10.63010      0.00000     10.31297        -0.012296      0.000369      0.008687
      8.54588     -0.00000     16.22426        -0.008892     -0.000885      0.005965
     -4.06943      0.00000      7.41444         0.009564      0.004968     -0.004506
      2.33722      0.00000      7.41122         0.010656      0.000011     -0.005297
      8.74386      0.00000      7.40800         0.006494      0.001967     -0.001240
      6.65965      0.00000     13.31929         0.010271      0.000345     -0.005382
     -1.98522      0.00000      1.50316         0.010018      0.000470     -0.004248
      9.67057      1.84462      8.87192         0.177623     -0.001579     -0.104612
      0.07701     -3.69751      8.86532        -0.007087      0.000747      0.003185
      6.48366     -3.69751      8.86210        -0.001642      0.001208     -0.004414
     -3.12632      1.84462      8.86693        -0.001118     -0.003882     -0.003564
      3.28033      1.84462      8.86371        -0.007049     -0.002680      0.003318
      9.68698     -1.84462      8.86049         0.005638      0.002077     -0.004752
      0.07701      3.69751      8.86532        -0.000015     -0.000341      0.001584
      6.48366      3.69751      8.86210        -0.023607      0.031953     -0.020854
     -3.12632     -1.84462      8.86693        -0.023205     -0.028557     -0.020771
      3.28033     -1.84462      8.86371        -0.000039      0.002130      0.000557
 -----------------------------------------------------------------------------------
    total drift:                                0.001616      0.001046     -0.001276
```

## Frequencies at the wave vectors that the supercell holds, in THz

(0.200, −0.400, −0.400): 1.12 1.59 1.68 2.33 2.52 2.59 2.80 3.02 3.48 3.48 4.00 4.37 5.16 6.29 6.51 6.99 7.05 7.68 7.73 7.94 8.15 8.25 8.50 8.72

(0.400, 0.200, 0.200): 1.19 1.39 1.80 1.91 2.48 2.53 2.67 3.13 3.33 3.86 3.88 4.35 5.22 6.10 6.21 6.77 7.09 7.58 7.75 8.07 8.20 8.36 8.54 8.74

Further known sources of error: the mesh of k-points or wave vectors.
